# Excerpts of the magnetic runs: DyZnBi2Cl11 (part 2 of 3)

These runs are our DFT code's, and start from VASP's structure. Unless another functional is named they are based on r²SCAN, with a Hubbard U where the polymorph has one.

The nominal charges in DyZnBi2Cl11 are Dy +3, Zn +2, Bi +3 and Cl -1.

Peaks in that Monte Carlo, polymorph S377
spins  peak of m's variance (K)  maximum of smoothed C (K)  its height (k_B a spin)
384    0.11                      0.0367                     0.58
1440   0.04                      0.0257                     0.56
3584   0.02                      0.024                      0.58
peak of m's variance for 8 sets of couplings drawn from the fit's errors, each cooled through half as many temperatures, 384 spins (K): 0.02, 0.03, 0.11, 0.02, 0.03, 0.02, 0.02, 0.03
their standard deviation (K): 0.03
m at the lowest temperature (0.0194 K), from the smallest cell to the largest: 0.387, 0.251, 0.205
the largest cell's strongest wavevector at the 1 temperatures below the peak: 0 0.125 0.875 at 1
its highest m there: 0.205, too low to establish an order with one wavevector

The lowest order after its own relaxation in r²SCAN+U+D4, polymorph S377
state         atoms  volume (Å³ an atom)  space group  E (eV)         gap (eV)  moments (μB)
lowest order  60     27.53                P1           -202835.88899  2.909     Dy +4.99,+4.99,+4.99,+4.99



Our DFT code, the run with spin–orbit coupling, polymorph S377. Fully relativistic potentials give this energy a zero of its own.
  R²SCAN+U gives a shell that isn't half full too little orbital moment, in an f shell by several times, so its orbital and total
  moments here are unreliable
Magnetization: |M| = 13.8665 μB,  M = (+13.8664, -0.0200, -0.0353) μB
E sigma→0 (E₀):  -202449.687253 eV
--- Hubbard shell moments (per corrected site; Tr N in electrons; μ in μ_B) ---
  shell 0 (Dy): Tr N=9.0462  μ_S=(-1.0120, -0.0152, -0.0262)  μ_L=(-0.2474, -0.1780, -0.2575)  μ=(-1.2595, -0.1932, -0.2836)
  shell 1 (Dy): Tr N=9.0137  μ_S=(+4.8743, -0.0029, -0.0013)  μ_L=(+0.7865, -0.0534, -0.0161)  μ=(+5.6608, -0.0563, -0.0174)
  shell 2 (Dy): Tr N=9.0161  μ_S=(+4.8724, -0.0014, -0.0042)  μ_L=(+0.7335, -0.0197, -0.0749)  μ=(+5.6059, -0.0211, -0.0790)
  shell 3 (Dy): Tr N=9.0166  μ_S=(+4.8726, -0.0002, -0.0028)  μ_L=(+0.7842, -0.0085, -0.0537)  μ=(+5.6568, -0.0086, -0.0566)

Our DFT code, high-frequency dielectric tensor by linear response in HSE06, polymorph S377, and the hybrid's share of exact exchange
  3.589   -0.002    0.042
 -0.002    3.370   -0.009
  0.042   -0.009    3.597
3 / trace = 3 / 10.556 = 0.284
Our DFT code warned that the k-mesh looks too coarse for this response.

On the structure relaxed in r2SCAN+EpsX+D4, polymorph S377 (60 atoms, P1, 27.398 Å³ an atom). The gaps are between the points of a coarse k-mesh, and so are upper limits
method and order              E (eV)         gap (eV)  net moment (μB)  moments (μB)
r2SCAN+EpsX+D4, lowest order  -202785.71365  5.866     20.0             Dy +5.00,+5.00,+5.00,+5.00
HSE06+D4, lowest order        -202524.81905  4.587     20.0             Dy +4.98,+4.98,+4.98,+4.98

The lowest order's own cell after that relaxation, and its moments over 0.3 μB, polymorph S377
a =   8.6423  -0.0178   0.1502  (Å; length 8.644)
b =   0.0762  13.8583   0.0011  (Å; length 13.859)
c =   4.0223   0.0590  13.7951  (Å; length 14.370)
element  fractional position   moment (μB)
Dy       0.5072 0.5650 0.8945  +5.00
Dy       0.9841 0.4964 0.9405  +5.00
Dy       0.4760 0.5779 0.4025  +5.00
Dy       0.5214 0.0774 0.5966  +5.00

Starting structure, polymorph S70, as r²SCAN+rVV10 relaxed it
atoms  volume (Å³ an atom)
30     25.842

Our DFT code, linear response in r²SCAN+U, polymorph S70, in a first state, with U in = Dy 4.0 eV, cell repeated 2×1×1
Crystal: 60 atoms, lattice volume = 1550.546 Å³
The response gave no U.

Mean energy of the shell's filled levels (eV), polymorph S70, and the U at which r²SCAN+U meets HSE06: U in + (HSE06 − at U in) / (at U in + 1 − at U in)
element  measured from                       HSE06   at U in  at U in + 1  U (eV)
Dy       the mean of the filled Cl p levels  -3.224  -3.405   -3.985       3.69

Our DFT code, linear response in r²SCAN+U, polymorph S70, in the lowest state of the search below, with U in = Dy 3.69 eV, cell repeated 2×1×1
Crystal: 60 atoms, lattice volume = 1550.546 Å³
Dy (atom 24 and its equivalents): n₀ = 9.0174, χ₀ = -0.0254 eV⁻¹, χ = -0.0248 eV⁻¹, U = 0.915 eV
Dy (atom 25 and its equivalents): n₀ = 9.0175, χ₀ = -0.0254 eV⁻¹, χ = -0.0248 eV⁻¹, U = 0.908 eV

Mean energy of the shell's filled levels (eV), polymorph S70, and the U at which r²SCAN+U meets HSE06: U in + (HSE06 − at U in) / (at U in + 1 − at U in)
element  measured from                       HSE06   at U in  at U in + 1  U (eV)
Dy       the mean of the filled Cl p levels  -3.213  -3.249   -3.827       3.63

U by element, polymorph S70. The U used comes from the state before the last search, as the mean over that element's sites, and the last column is how far it moves when recalculated in that search's lowest state
element  U used (eV)  from              change (eV)
Dy       3.69         matched to HSE06  -0.06

Occupation-matrix control in r²SCAN+U, polymorph S70, Dy with 9 electrons: 37 of 37 starts converged (its two orbital bases give 37 distinct high-spin fillings), and the lowest 10 are listed.
  
start                                                                 above lowest (eV an ion)  gap (eV)  moments (μB)
↑ z3 xz2 yz2 z(x2-y2) xyz x(x2-3y2) y(3x2-y2), ↓ xz2 yz2              0.0000                    2.94      Dy +4.99,+4.99
↑ x3 y3 z3 x(y2-z2) y(z2-x2) z(x2-y2) xyz, ↓ x(y2-z2) y(z2-x2)        0.0184                    2.83      Dy +4.99,+4.99
↑ z3 xz2 yz2 z(x2-y2) xyz x(x2-3y2) y(3x2-y2), ↓ x(x2-3y2) y(3x2-y2)  0.0187                    2.90      Dy +4.99,+4.99
↑ x3 y3 z3 x(y2-z2) y(z2-x2) z(x2-y2) xyz, ↓ z(x2-y2) xyz             0.0221                    2.92      Dy +4.99,+4.99
↑ z3 xz2 yz2 z(x2-y2) xyz x(x2-3y2) y(3x2-y2), ↓ z3 y(3x2-y2)         0.0457                    2.84      Dy +5.00,+5.00
↑ z3 xz2 yz2 z(x2-y2) xyz x(x2-3y2) y(3x2-y2), ↓ z3 x(x2-3y2)         0.0461                    2.84      Dy +5.00,+5.00
↑ x3 y3 z3 x(y2-z2) y(z2-x2) z(x2-y2) xyz, ↓ z3 x(y2-z2)              0.0475                    2.85      Dy +5.00,+5.00
↑ x3 y3 z3 x(y2-z2) y(z2-x2) z(x2-y2) xyz, ↓ z3 y(z2-x2)              0.0475                    2.85      Dy +5.00,+5.00
↑ z3 xz2 yz2 z(x2-y2) xyz x(x2-3y2) y(3x2-y2), ↓ xz2 z(x2-y2)         0.0619                    2.79      Dy +5.00,+5.00
↑ z3 xz2 yz2 z(x2-y2) xyz x(x2-3y2) y(3x2-y2), ↓ yz2 z(x2-y2)         0.0619                    2.80      Dy +5.00,+5.00

The routes to the ground state at that U, polymorph S70. Each is named for its start, which the run is free to leave. The fillings tried have the nominal charge's count of electrons, or one within an electron of it. Where none of them beat the state that the search began with, an element's lowest filling is that state's
route                          E (eV)         gap (eV)  moments (μB)
lowest of all                  -101415.33483  2.94      Dy +4.99,+4.99
each element's lowest filling  -101415.33483  2.942     Dy +4.99,+4.99
Our code's search              -101415.29844  2.894     Dy +4.99,-4.99
U-ramping                      not converged            none

Unlike fillings after relaxation of the cell and atoms in r²SCAN+U+D4, polymorph S70. The spin orders are calculated on filling 2
state      atoms  volume (Å³ an atom)  space group  E (eV)         gap (eV)  moments (μB)
filling 1  30     26.362               Pm           -101418.20878  2.904     Dy +4.99,+4.99
filling 2  30     26.362               Pm           -101418.20879  2.904     Dy +4.99,+4.99

The primitive cell to which the supercells and wavevectors below refer, and its spins, polymorph S70
a =   3.8480   0.0004   0.0036  (Å; length 3.848)
b =  -0.0021  12.2641  -0.0173  (Å; length 12.264)
c =  -0.0207  -1.0903  16.7597  (Å; length 16.795)
element  fractional position   moment (μB)
Dy       0.9392 0.1452 0.7045  +4.99
Dy       0.4393 0.1576 0.9538  +4.99

Collinear spin orders in r²SCAN+U, polymorph S70, with the occupation matrices held (which in tests changed such energies by up to about a third): the lowest 14 of 28, each against parallel spins in its own supercell (rows of the matrix on the primitive cell)
supercell    spins   above parallel (meV a primitive cell)  gap (eV)
100/030/001  uuuudd  -0.000                                 2.79
100/020/001  uudd    0.001                                  2.79
100/010/003  uuuudd  0.001                                  2.82
100/010/002  uudd    0.002                                  2.79
100/011/002  uudd    0.002                                  2.81
100/012/003  uuuddd  0.074                                  2.82
100/012/003  uududd  0.075                                  2.82
300/010/001  uududd  0.128                                  2.79
101/011/003  uududd  0.130                                  2.80
101/010/003  uududd  0.130                                  2.80
101/011/003  uuduud  0.131                                  2.79
101/011/003  uuuudd  0.132                                  2.79
100/012/003  uuuddu  0.147                                  2.82
100/012/003  uuduud  0.147                                  2.82

The order that is called the lowest from here on, polymorph S70
uu in 100/010/001
It lies 0.000 meV a primitive cell above uuuudd in 100/030/001, and is taken because a near-tie goes to the earlier supercell in a fixed list, and to parallel spins.

Heisenberg fit, E = −Σ J s·s′ over pairs of unit spins within 13.5 Å, polymorph S70: 28 orders, rms energy 0.164 meV, rms miss of an order that is left out 0.003 meV
pair   distance (Å)  pairs a cell  J (meV)         error (meV)
Dy–Dy  3.85–3.85     2             0.025           0.001
Dy–Dy  4.60–4.60     2             0.057           0.001
Dy–Dy  7.13–7.13     2             -0.002          0.001
Dy–Dy  7.70–7.70     2             -0.003          0.001
Dy–Dy  10.49–10.49   2             not determined
Dy–Dy  11.54–11.54   2             not determined
Dy–Dy  12.26–12.26   2             not determined
Dy–Dy  12.76–12.76   2             not determined
Dy–Dy  12.85–12.85   4             -0.000          0.000
Dy–Dy  12.98–12.98   2             not determined
Dy–Dy  13.22–13.22   2             not determined

Our DFT code, HSE06, polymorph S70, the lowest order, run in supercell 100/010/002
Crystal: 60 atoms, lattice volume = 1581.716 Å³
Magnetization: 20.0000 μB (288.0000 up, 268.0000 down)
Absolute magnetization: 20.2544 μB (∫|ρ↑−ρ↓|, with the PAW one-centre terms)
E sigma→0 (E₀):  -202512.041616 eV

Our DFT code, HSE06, polymorph S70, a rival (uudd in 100/010/002), run in supercell 100/010/002
Crystal: 60 atoms, lattice volume = 1581.716 Å³
Magnetization: 0.0000 μB (278.0000 up, 278.0000 down)
Absolute magnetization: 20.2545 μB (∫|ρ↑−ρ↓|, with the PAW one-centre terms)
E sigma→0 (E₀):  -202512.041616 eV

That rival above the lowest order, polymorph S70. It is the closest among the orders that fit one supercell with the lowest, kept their moments before the hybrid and differ from it in the fitted pairs' alignments. The hybrid's difference is rounded to a hundredth of a meV
functional  meV a primitive cell
r²SCAN+U    0.002
HSE06       0.000
other orders that lie below that rival in r²SCAN+U and weren't run in HSE06: 3, the nearest within 0.000 meV of the lowest

Classical Monte Carlo on the fitted couplings, without anisotropy, polymorph S70. Those that aren't determined keep the damped fit's own values. The order parameter m is the root of the spins' share in their strongest wavevector, and the other columns are the largest cell's. χ is from the net moment's mean square with nothing subtracted, so in a cell with a net moment it grows with the cell
T (K)   m, 448 spins  m, 960 spins  m, 3600 spins  C (k_B a spin)  χ (μB/T a spin)  net moment / saturation  wavevector
0.0134  0.733         0.620         0.669          1.06            6.7e+05          0.669                    0 0 0
0.0178  0.772         0.628         0.599          0.87            4.06e+05         0.599                    0 0 0
0.0237  0.633         0.582         0.451          1.00            3.94e+04         0.212                    0 0.2 0
0.0314  0.591         0.591         0.422          0.91            6.1e+04          0.308                    0 0.2 0
0.0417  0.529         0.478         0.377          1.05            2.27e+04         0.212                    0 0.1 0
0.0553  0.491         0.417         0.284          0.97            3.13e+03         0.085                    0 0.2 0
0.0734  0.435         0.419         0.243          1.02            3.71e+03         0.111                    0 0.2 0
0.0974  0.410         0.307         0.200          1.21            3.68e+03         0.124                    0 0.5 0.167

Peaks in that Monte Carlo, polymorph S70
spins  peak of m's variance (K)  maximum of smoothed C (K)  its height (k_B a spin)
448    0.02                      0.048                      1.15
960    0.02                      0.172                      1.15
3600   0.04                      0.198                      1.13
peak of m's variance for 8 sets of couplings drawn from the fit's errors, each cooled through half as many temperatures, 448 spins (K): 0.09, 0.05, 0.1, 0.02, 0.09, 0.03, 0.1, 0.07
their standard deviation (K): 0.03
m at the lowest temperature (0.0134 K), from the smallest cell to the largest: 0.733, 0.620, 0.669
the largest cell's strongest wavevector at the 16 temperatures below the peak: 0 0.2 0 at 8; 0 0 0 at 6; 0 0.1 0 at 2
its highest m there: 0.702

The lowest order after its own relaxation in r²SCAN+U+D4, polymorph S70
state         atoms  volume (Å³ an atom)  space group  E (eV)         gap (eV)  moments (μB)
lowest order  30     26.362               Pm           -101418.20879  2.904     Dy +4.99,+4.99



Our DFT code, the run with spin–orbit coupling, polymorph S70. Fully relativistic potentials give this energy a zero of its own.
  R²SCAN+U gives a shell that isn't half full too little orbital moment, in an f shell by several times, so its orbital and total
  moments here are unreliable
Magnetization: |M| = 9.9073 μB,  M = (+9.9073, +0.0001, +0.0006) μB
E sigma→0 (E₀):  -101225.805058 eV
--- Hubbard shell moments (per corrected site; Tr N in electrons; μ in μ_B) ---
  shell 0 (Dy): Tr N=9.0077  μ_S=(+4.8825, +0.0000, -0.0000)  μ_L=(+0.8645, +0.0013, +0.0004)  μ=(+5.7470, +0.0013, +0.0004)
  shell 1 (Dy): Tr N=9.0182  μ_S=(+4.8704, +0.0001, +0.0006)  μ_L=(+0.9218, +0.0006, +0.0082)  μ=(+5.7922, +0.0006, +0.0089)

Our DFT code, high-frequency dielectric tensor by linear response in HSE06, polymorph S70, and the hybrid's share of exact exchange
  4.179   -0.001    0.001
 -0.001    3.006   -0.063
  0.001   -0.063    3.890
3 / trace = 3 / 11.075 = 0.271
Our DFT code warned that the k-mesh looks too coarse for this response.

On the structure relaxed in r2SCAN+EpsX+D4, polymorph S70 (30 atoms, P1, 26.04 Å³ an atom). The gaps are between the points of a coarse k-mesh, and so are upper limits
method and order              E (eV)         gap (eV)  net moment (μB)  moments (μB)
r2SCAN+EpsX+D4, lowest order  -101394.11236  5.38      10.0             Dy +5.00,+5.00
HSE06+D4, lowest order        -101262.68395  4.244     10.0             Dy +4.98,+4.99

The lowest order's own cell after that relaxation, and its moments over 0.3 μB, polymorph S70
a =   3.8558   0.0009   0.0035  (Å; length 3.856)
b =  -0.0006  12.1509  -0.0240  (Å; length 12.151)
c =  -0.0211  -1.0896  16.6757  (Å; length 16.711)
element  fractional position   moment (μB)
Dy       0.9393 0.1449 0.7041  +5.00
Dy       0.4396 0.1580 0.9540  +5.00

Starting structure, polymorph S735, as r²SCAN+rVV10 relaxed it
atoms  volume (Å³ an atom)
30     27.208

Our DFT code, linear response in r²SCAN+U, polymorph S735, in a first state, with U in = Dy 4.0 eV, cell repeated 2×1×1
Crystal: 60 atoms, lattice volume = 1632.496 Å³
Dy (atom 24 and its equivalents): n₀ = 9.0175, χ₀ = -0.0238 eV⁻¹, χ = -0.0233 eV⁻¹, U = 0.885 eV
Dy (atom 25 and its equivalents): n₀ = 9.0169, χ₀ = -0.0238 eV⁻¹, χ = -0.0233 eV⁻¹, U = 0.887 eV

Mean energy of the shell's filled levels (eV), polymorph S735, and the U at which r²SCAN+U meets HSE06: U in + (HSE06 − at U in) / (at U in + 1 − at U in)
element  measured from                       HSE06   at U in  at U in + 1  U (eV)
Dy       the mean of the filled Cl p levels  -3.263  -3.471   -4.049       3.64

Our DFT code, linear response in r²SCAN+U, polymorph S735, in the lowest state of the search below, with U in = Dy 3.64 eV, cell repeated 2×1×1
Crystal: 60 atoms, lattice volume = 1632.496 Å³
Dy (atom 24 and its equivalents): n₀ = 9.0240, χ₀ = -0.0281 eV⁻¹, χ = -0.0273 eV⁻¹, U = 1.074 eV
Dy (atom 25 and its equivalents): n₀ = 9.0235, χ₀ = -0.0282 eV⁻¹, χ = -0.0274 eV⁻¹, U = 1.080 eV

Mean energy of the shell's filled levels (eV), polymorph S735, and the U at which r²SCAN+U meets HSE06: U in + (HSE06 − at U in) / (at U in + 1 − at U in)
element  measured from                       HSE06  at U in  at U in + 1  U (eV)
Dy       the mean of the filled Cl p levels  -3.25  -3.232   -3.821       3.67

U by element, polymorph S735. The U used comes from the state before the last search, as the mean over that element's sites, and the last column is how far it moves when recalculated in that search's lowest state
element  U used (eV)  from              change (eV)
Dy       3.64         matched to HSE06  0.03

Occupation-matrix control in r²SCAN+U, polymorph S735, Dy with 9 electrons: 37 of 37 starts converged (its two orbital bases give 37 distinct high-spin fillings), and the lowest 10 are listed.
  
start                                                           above lowest (eV an ion)  gap (eV)  moments (μB)
↑ z3 xz2 yz2 z(x2-y2) xyz x(x2-3y2) y(3x2-y2), ↓ xz2 xyz        0.0000                    3.04      Dy +4.98,+4.98
↑ z3 xz2 yz2 z(x2-y2) xyz x(x2-3y2) y(3x2-y2), ↓ xyz x(x2-3y2)  0.0000                    3.04      Dy +4.98,+4.98
↑ x3 y3 z3 x(y2-z2) y(z2-x2) z(x2-y2) xyz, ↓ z3 y(z2-x2)        0.0000                    3.04      Dy +4.98,+4.98
↑ x3 y3 z3 x(y2-z2) y(z2-x2) z(x2-y2) xyz, ↓ z3 x(y2-z2)        0.0000                    3.04      Dy +4.98,+4.98
↑ z3 xz2 yz2 z(x2-y2) xyz x(x2-3y2) y(3x2-y2), ↓ z3 y(3x2-y2)   0.0000                    3.04      Dy +4.98,+4.98
↑ z3 xz2 yz2 z(x2-y2) xyz x(x2-3y2) y(3x2-y2), ↓ yz2 xyz        0.0001                    3.04      Dy +4.98,+4.98
↑ z3 xz2 yz2 z(x2-y2) xyz x(x2-3y2) y(3x2-y2), ↓ xyz y(3x2-y2)  0.0001                    3.04      Dy +4.98,+4.98
↑ x3 y3 z3 x(y2-z2) y(z2-x2) z(x2-y2) xyz, ↓ y3 xyz             0.0001                    3.04      Dy +4.98,+4.98
↑ z3 xz2 yz2 z(x2-y2) xyz x(x2-3y2) y(3x2-y2), ↓ z3 x(x2-3y2)   0.0016                    2.97      Dy +4.98,+4.98
↑ z3 xz2 yz2 z(x2-y2) xyz x(x2-3y2) y(3x2-y2), ↓ z3 xz2         0.0063                    3.00      Dy +4.98,+4.98

The routes to the ground state at that U, polymorph S735. Each is named for its start, which the run is free to leave. The fillings tried have the nominal charge's count of electrons, or one within an electron of it. Where none of them beat the state that the search began with, an element's lowest filling is that state's
route                          E (eV)         gap (eV)  moments (μB)
lowest of all                  -101415.201    3.04      Dy +4.98,+4.98
each element's lowest filling  -101415.20099  3.043     Dy +4.98,+4.98
Our code's search              -101415.20078  3.042     Dy +4.98,-4.98
U-ramping                      not converged            none

Unlike fillings after relaxation of the cell and atoms in r²SCAN+U+D4, polymorph S735. The spin orders are calculated on filling 1
state      atoms  volume (Å³ an atom)  space group  E (eV)         gap (eV)  moments (μB)
filling 1  30     27.956               P1           -101417.96466  2.954     Dy +4.98,+4.98
filling 2  30     27.946               Cm           -101417.95777  2.888     Dy +4.98,+4.98

The primitive cell to which the supercells and wavevectors below refer, and its spins, polymorph S735
a =   3.9199  -0.0231  -0.0002  (Å; length 3.920)
b =  -1.9024  12.3837   0.0294  (Å; length 12.529)
c =  -0.0116  -2.1481  17.2875  (Å; length 17.420)
element  fractional position   moment (μB)
Dy       0.0037 0.2723 0.4294  +4.98
Dy       0.0266 0.3187 0.9302  +4.98

Collinear spin orders in r²SCAN+U, polymorph S735, with the occupation matrices held (which in tests changed such energies by up to about a third): the lowest 14 of 22, each against parallel spins in its own supercell (rows of the matrix on the primitive cell)
supercell    spins   above parallel (meV a primitive cell)  gap (eV)
110/020/001  uddu    -1.164                                 3.01
101/010/002  uudd    -1.162                                 3.02
101/010/002  uddu    -1.153                                 3.01
110/020/001  uudd    -1.151                                 3.01
110/030/001  ududdu  -0.782                                 2.99
120/030/001  ududdu  -0.782                                 2.99
101/010/003  uuuddd  -0.780                                 2.99
101/010/003  uuuudd  -0.776                                 2.99
101/011/003  uuuudd  -0.775                                 2.99
101/011/003  ududdu  -0.774                                 2.99
101/010/003  ududdu  -0.774                                 2.99
101/010/003  uuduud  -0.770                                 2.99
110/030/001  uuuudd  -0.769                                 2.98
120/030/001  uuuudd  -0.768                                 2.99

The order that is called the lowest from here on, polymorph S735
uudd in 101/010/002
It lies 0.003 meV a primitive cell above uddu in 110/020/001, and is taken because a near-tie goes to the earlier supercell in a fixed list, and to parallel spins.

Heisenberg fit, E = −Σ J s·s′ over pairs of unit spins within 13.25 Å, polymorph S735: 22 orders, rms energy 0.719 meV, rms miss of an order that is left out 0.000 meV
pair   distance (Å)  pairs a cell  J (meV)  error (meV)
Dy–Dy  3.92–3.92     2             -0.287   0.000
Dy–Dy  7.84–7.84     2             -0.001   0.000
Dy–Dy  8.67–8.67     1             -0.001   0.000
Dy–Dy  8.79–8.79     1             -0.005   0.000
Dy–Dy  9.52–9.52     2             0.000    0.000
Dy–Dy  9.62–9.62     2             -0.000   0.000
Dy–Dy  11.69–11.69   2             -0.000   0.000
Dy–Dy  11.76–11.78   4             -0.000   0.000
Dy–Dy  12.52–12.53   4             0.000    0.000

Our DFT code, HSE06, polymorph S735, the lowest order, run in supercell 101/010/002
Crystal: 60 atoms, lattice volume = 1677.361 Å³
Magnetization: 0.0000 μB (278.0000 up, 278.0000 down)
Absolute magnetization: 20.1748 μB (∫|ρ↑−ρ↓|, with the PAW one-centre terms)
E sigma→0 (E₀):  -202512.222677 eV

Our DFT code, HSE06, polymorph S735, a rival (uddu in 101/010/002), run in supercell 101/010/002
Crystal: 60 atoms, lattice volume = 1677.361 Å³
Magnetization: 0.0000 μB (278.0000 up, 278.0000 down)
Absolute magnetization: 20.1748 μB (∫|ρ↑−ρ↓|, with the PAW one-centre terms)
E sigma→0 (E₀):  -202512.222671 eV

That rival above the lowest order, polymorph S735. It is the closest among the orders that fit one supercell with the lowest, kept their moments before the hybrid and differ from it in the fitted pairs' alignments. The hybrid's difference is rounded to a hundredth of a meV
functional  meV a primitive cell
r²SCAN+U    0.008
HSE06       0.000
other orders that lie below that rival in r²SCAN+U and weren't run in HSE06: 1, the nearest within 0.003 meV of the lowest

Classical Monte Carlo on the fitted couplings, without anisotropy, polymorph S735. The order parameter m is the root of the spins' share in their strongest wavevector, and the other columns are the largest cell's. χ is from the net moment's mean square with nothing subtracted, so in a cell with a net moment it grows with the cell
T (K)   m, 448 spins  m, 960 spins  m, 3600 spins  C (k_B a spin)  χ (μB/T a spin)  net moment / saturation  wavevector
0.0451  0.695         0.637         0.571          1.03            0.785            0.001                    0.5 0.4 0
0.0599  0.679         0.562         0.515          0.98            0.878            0.001                    0.5 0.3 0
0.0795  0.633         0.651         0.431          1.20            0.879            0.002                    0.5 0.4 0
0.105   0.564         0.570         0.455          0.85            0.847            0.002                    0.5 0 0
0.14    0.534         0.544         0.382          1.24            0.853            0.002                    0.5 0.1 0
0.186   0.485         0.404         0.331          0.93            0.838            0.003                    0.5 0.4 0
0.247   0.443         0.416         0.277          1.02            0.819            0.003                    0.5 0.2 0
0.327   0.409         0.341         0.224          1.05            0.938            0.004                    0.5 0 0.167
0.434   0.386         0.302         0.194          1.04            0.889            0.004                    0.5 0.1 0
0.576   0.354         0.275         0.161          1.09            0.882            0.005                    0.5 0.1 0.167

Peaks in that Monte Carlo, polymorph S735
spins  peak of m's variance (K)  maximum of smoothed C (K)  its height (k_B a spin)
448    0.05                      0.161                      1.12
960    0.15                      0.305                      1.13
3600   0.07                      0.214                      1.12
peak of m's variance for 8 sets of couplings drawn from the fit's errors, each cooled through half as many temperatures, 448 spins (K): 0.05, 0.1, 0.1, 0.09, 0.09, 0.05, 0.07, 0.09
their standard deviation (K): 0.02
m at the lowest temperature (0.0451 K), from the smallest cell to the largest: 0.695, 0.637, 0.571
the largest cell's strongest wavevector at the 7 temperatures below the peak: 0.5 0.4 0 at 5; 0.5 0.3 0 at 1; 0.5 0.2 0 at 1
its highest m there: 0.574, too low to establish an order with one wavevector
m stays large well above the peak of its variance, so that peak may lie below the temperature at which the order is lost

The lowest order after its own relaxation in r²SCAN+U+D4, polymorph S735. A supercell has its own k-mesh, so this energy doesn't compare with the primitive cell's
state         atoms  volume (Å³ an atom)  space group  E (eV)        gap (eV)  moments (μB)
lowest order  60     27.956               P1           -202835.9549  3.006     Dy +4.98,+4.98,-4.98,-4.98



Our DFT code, the run with spin–orbit coupling, polymorph S735. Fully relativistic potentials give this energy a zero of its own.
  R²SCAN+U gives a shell that isn't half full too little orbital moment, in an f shell by several times, so its orbital and total
  moments here are unreliable
Magnetization: |M| = 0.0000 μB,  M = (-0.0000, +0.0000, +0.0000) μB
E sigma→0 (E₀):  -202451.870784 eV
--- Hubbard shell moments (per corrected site; Tr N in electrons; μ in μ_B) ---
  shell 0 (Dy): Tr N=9.0200  μ_S=(+4.8700, -0.0015, -0.0026)  μ_L=(+0.7870, -0.0344, -0.0434)  μ=(+5.6570, -0.0359, -0.0460)
  shell 1 (Dy): Tr N=9.0209  μ_S=(+4.8692, -0.0001, +0.0000)  μ_L=(+0.8090, -0.0015, +0.0004)  μ=(+5.6782, -0.0016, +0.0005)
  shell 2 (Dy): Tr N=9.0200  μ_S=(-4.8700, +0.0015, +0.0026)  μ_L=(-0.7870, +0.0344, +0.0434)  μ=(-5.6570, +0.0359, +0.0460)
  shell 3 (Dy): Tr N=9.0209  μ_S=(-4.8692, +0.0001, -0.0000)  μ_L=(-0.8090, +0.0015, -0.0004)  μ=(-5.6782, +0.0016, -0.0005)

Our DFT code, high-frequency dielectric tensor by linear response in HSE06, polymorph S735, and the hybrid's share of exact exchange
  3.912    0.008    0.001
  0.008    2.825   -0.108
  0.001   -0.108    3.694
3 / trace = 3 / 10.431 = 0.288
Our DFT code warned that the k-mesh looks too coarse for this response.

On the structure relaxed in r2SCAN+EpsX+D4, polymorph S735 (60 atoms, P1, 27.836 Å³ an atom). The gaps are between the points of a coarse k-mesh, and so are upper limits
method and order                E (eV)         gap (eV)  net moment (μB)  moments (μB)
r2SCAN+EpsX+D4, lowest order    -202784.91855  5.397     0.0              Dy +5.00,+5.00,-5.00,-5.00
r2SCAN+EpsX+D4, parallel spins  -202784.91683  5.396     20.0             Dy +5.00,+5.00,+5.00,+5.00
HSE06+D4, lowest order          -202524.96318  4.159     0.0              Dy +4.98,+4.98,-4.98,-4.98

The lowest order's own cell after that relaxation, and its moments over 0.3 μB, polymorph S735
a =   7.8603  -0.0491  -0.0005  (Å; length 7.860)
b =   1.9125 -12.2819   0.0065  (Å; length 12.430)
c =   3.9414   2.1561 -17.3187  (Å; length 17.892)
element  fractional position   moment (μB)
Dy       0.2166 0.7285 0.5713  +5.00
Dy       0.4784 0.6824 0.0696  +5.00
Dy       0.7166 0.7285 0.5713  -5.00
Dy       0.9784 0.6824 0.0696  -5.00

Starting structure, polymorph S81 (state S79), as r²SCAN+rVV10 relaxed it
atoms  volume (Å³ an atom)
30     26.030

Our DFT code, linear response in r²SCAN+U, polymorph S81, in a first state, with U in = Dy 4.0 eV, cell repeated 2×1×1
Crystal: 60 atoms, lattice volume = 1561.818 Å³
Dy (atom 24 and its equivalents): n₀ = 9.0421, χ₀ = -0.0478 eV⁻¹, χ = -0.0427 eV⁻¹, U = 2.478 eV
Dy (atom 25 and its equivalents): n₀ = 9.0146, χ₀ = -0.0235 eV⁻¹, χ = -0.0230 eV⁻¹, U = 0.785 eV

Our DFT code, linear response in r²SCAN+U, polymorph S81, in the lowest state of the search below, with U in = Dy 4.0 eV, cell repeated 2×1×1
Crystal: 60 atoms, lattice volume = 1561.818 Å³
Dy (atom 24 and its equivalents): n₀ = 9.0145, χ₀ = -0.0235 eV⁻¹, χ = -0.0231 eV⁻¹, U = 0.788 eV
Dy (atom 25 and its equivalents): n₀ = 9.0146, χ₀ = -0.0235 eV⁻¹, χ = -0.0230 eV⁻¹, U = 0.786 eV

Mean energy of the shell's filled levels (eV), polymorph S81, and the U at which r²SCAN+U meets HSE06: U in + (HSE06 − at U in) / (at U in + 1 − at U in)
element  measured from                       HSE06   at U in  at U in + 1  U (eV)
Dy       the mean of the filled Cl p levels  -3.206  -3.423   -3.999       3.62

U by element, polymorph S81. The U used comes from the state before the last search, as the mean over that element's sites, and the last column is how far it moves when recalculated in that search's lowest state
element  U used (eV)  from                           change (eV)
Dy       4.0          not calculated: a trial value  -0.38

Occupation-matrix control in r²SCAN+U, polymorph S81, Dy with 9 electrons: 37 of 37 starts converged (its two orbital bases give 37 distinct high-spin fillings), and the lowest 10 are listed.
  
start                                                                 above lowest (eV an ion)  gap (eV)  moments (μB)
↑ z3 xz2 yz2 z(x2-y2) xyz x(x2-3y2) y(3x2-y2), ↓ x(x2-3y2) y(3x2-y2)  0.0000                    3.08      Dy +4.99,+4.99
↑ x3 y3 z3 x(y2-z2) y(z2-x2) z(x2-y2) xyz, ↓ x(y2-z2) y(z2-x2)        0.0188                    2.97      Dy +4.99,+4.99
↑ z3 xz2 yz2 z(x2-y2) xyz x(x2-3y2) y(3x2-y2), ↓ z3 y(3x2-y2)         0.0450                    2.98      Dy +5.00,+5.00
↑ z3 xz2 yz2 z(x2-y2) xyz x(x2-3y2) y(3x2-y2), ↓ z3 x(x2-3y2)         0.0451                    2.98      Dy +5.00,+5.00
↑ x3 y3 z3 x(y2-z2) y(z2-x2) z(x2-y2) xyz, ↓ z3 x(y2-z2)              0.0464                    3.00      Dy +5.00,+5.00
↑ x3 y3 z3 x(y2-z2) y(z2-x2) z(x2-y2) xyz, ↓ z3 y(z2-x2)              0.0464                    3.00      Dy +5.00,+5.00
↑ x3 y3 z3 x(y2-z2) y(z2-x2) z(x2-y2) xyz, ↓ y3 x(y2-z2)              0.0605                    3.00      Dy +5.00,+5.00
↑ z3 xz2 yz2 z(x2-y2) xyz x(x2-3y2) y(3x2-y2), ↓ xz2 y(3x2-y2)        0.0606                    3.00      Dy +5.00,+5.00
↑ x3 y3 z3 x(y2-z2) y(z2-x2) z(x2-y2) xyz, ↓ x3 y(z2-x2)              0.0606                    3.00      Dy +5.00,+5.00
↑ z3 xz2 yz2 z(x2-y2) xyz x(x2-3y2) y(3x2-y2), ↓ yz2 x(x2-3y2)        0.0607                    3.00      Dy +5.00,+5.00

The routes to the ground state at that U, polymorph S81. Each is named for its start, which the run is free to leave. The fillings tried have the nominal charge's count of electrons, or one within an electron of it. Where none of them beat the state that the search began with, an element's lowest filling is that state's
route                          E (eV)         gap (eV)  moments (μB)
lowest of all                  -101415.3082   3.077     Dy +4.99,+4.99
each element's lowest filling  -101415.3082   3.079     Dy +4.99,+4.99
Our code's search              -101415.28656  3.062     Dy +4.99,-5.00
U-ramping                      not converged            none

Unlike fillings after relaxation of the cell and atoms in r²SCAN+U+D4, polymorph S81. The spin orders are calculated on filling 1
state      atoms  volume (Å³ an atom)  space group  E (eV)         gap (eV)  moments (μB)
filling 1  30     26.497               P1           -101418.15211  3.045     Dy +4.99,+4.99
filling 2  30     26.505               P1           -101418.11467  2.94      Dy +4.99,+4.99

The same in HSE06+D4, polymorph S81
state      E (eV)         gap (eV)  moments (μB)
filling 1  -101262.63219  4.235     Dy +4.99,+4.99
filling 2  -101262.63059  4.245     Dy +4.99,+4.99

The primitive cell to which the supercells and wavevectors below refer, and its spins, polymorph S81
a =   3.8494  -0.0017  -0.0048  (Å; length 3.849)
b =   0.0063  14.8147   0.1363  (Å; length 14.815)
c =   0.0231   5.3126  13.9881  (Å; length 14.963)
element  fractional position   moment (μB)
Dy       0.6236 0.6725 0.5015  +4.99
Dy       0.1237 0.4169 0.7429  +4.99

Collinear spin orders in r²SCAN+U, polymorph S81, with the occupation matrices held (which in tests changed such energies by up to about a third): the lowest 14 of 24, each against parallel spins in its own supercell (rows of the matrix on the primitive cell)
supercell    spins   above parallel (meV a primitive cell)  gap (eV)
100/012/003  uuuudd  -0.000                                 2.93
100/011/002  uudd    0.001                                  2.93
100/030/001  uuuudd  0.001                                  2.95
100/020/001  uudd    0.001                                  2.93
100/010/002  uudd    0.001                                  2.93
100/010/003  uududd  0.075                                  2.95
100/030/001  uuuddd  0.075                                  2.95
101/011/003  uududd  0.139                                  2.93
101/012/003  uududd  0.139                                  2.93
101/010/003  uududd  0.139                                  2.93
110/030/001  uududd  0.140                                  2.93
300/010/001  uududd  0.140                                  2.93
101/010/002  uuud    0.167                                  2.93
100/010/002  uddu    0.221                                  2.93

The order that is called the lowest from here on, polymorph S81
uu in 100/010/001
It lies 0.000 meV a primitive cell above uuuudd in 100/012/003, and is taken because a near-tie goes to the earlier supercell in a fixed list, and to parallel spins.

Heisenberg fit, E = −Σ J s·s′ over pairs of unit spins within 13.5 Å, polymorph S81: 24 orders, rms energy 0.168 meV, rms miss of an order that is left out 0.001 meV
pair   distance (Å)  pairs a cell  J (meV)         error (meV)
Dy–Dy  3.85–3.85     2             0.028           0.000
Dy–Dy  4.60–4.60     2             0.057           0.000
Dy–Dy  7.13–7.13     2             -0.002          0.000
Dy–Dy  7.70–7.70     2             -0.002          0.000
Dy–Dy  10.49–10.49   2             not determined
Dy–Dy  11.55–11.55   2             not determined
Dy–Dy  12.77–12.77   2             0.000           0.000
Dy–Dy  12.94–12.94   2             -0.000          0.000
Dy–Dy  13.35–13.35   2             0.000           0.000

Our DFT code, HSE06, polymorph S81, the lowest order, run in supercell 100/010/002
Crystal: 60 atoms, lattice volume = 1589.831 Å³
Magnetization: 20.0000 μB (288.0000 up, 268.0000 down)
Absolute magnetization: 20.2537 μB (∫|ρ↑−ρ↓|, with the PAW one-centre terms)
E sigma→0 (E₀):  -202512.047367 eV

Our DFT code, HSE06, polymorph S81, a rival (uudd in 100/010/002), run in supercell 100/010/002
Crystal: 60 atoms, lattice volume = 1589.831 Å³
Magnetization: 0.0000 μB (278.0000 up, 278.0000 down)
Absolute magnetization: 20.2539 μB (∫|ρ↑−ρ↓|, with the PAW one-centre terms)
E sigma→0 (E₀):  -202512.047366 eV

That rival above the lowest order, polymorph S81. It is the closest among the orders that fit one supercell with the lowest, kept their moments before the hybrid and differ from it in the fitted pairs' alignments. The hybrid's difference is rounded to a hundredth of a meV
functional  meV a primitive cell
r²SCAN+U    0.001
HSE06       0.000
other orders that lie below that rival in r²SCAN+U and weren't run in HSE06: 4, the nearest within 0.000 meV of the lowest

Classical Monte Carlo on the fitted couplings, without anisotropy, polymorph S81. Those that aren't determined keep the damped fit's own values. The order parameter m is the root of the spins' share in their strongest wavevector, and the other columns are the largest cell's. χ is from the net moment's mean square with nothing subtracted, so in a cell with a net moment it grows with the cell
T (K)   m, 448 spins  m, 1440 spins  m, 3840 spins  C (k_B a spin)  χ (μB/T a spin)  net moment / saturation  wavevector
0.0184  0.805         0.801          0.860          0.95            8.62e+05         0.860                    0 0 0
0.0244  0.713         0.723          0.783          0.96            5.39e+05         0.783                    0 0 0
0.0324  0.659         0.593          0.576          0.96            2.2e+05          0.576                    0 0 0
0.043   0.546         0.584          0.474          1.04            1.1e+05          0.468                    0 0 0
0.057   0.544         0.512          0.387          1.07            3.82e+04         0.310                    0 0.125 0.125
0.0757  0.469         0.339          0.292          0.87            2.37e+04         0.287                    0 0 0
0.1     0.408         0.291          0.204          0.98            3.22e+03         0.117                    0 0.25 0.125
0.133   0.374         0.253          0.173          1.04            1.29e+03         0.078                    0 0.125 0.125

Peaks in that Monte Carlo, polymorph S81
spins  peak of m's variance (K)  maximum of smoothed C (K)  its height (k_B a spin)
448    0.07                      0.0495                     1.12
1440   0.04                      0.19                       1.17
3840   0.06                      0.19                       1.15
peak of m's variance for 8 sets of couplings drawn from the fit's errors, each cooled through half as many temperatures, 448 spins (K): 0.1, 0.06, 0.05, 0.02, 0.06, 0.05, 0.03, 0.06
their standard deviation (K): 0.02
m at the lowest temperature (0.0138 K), from the smallest cell to the largest: 0.750, 0.851, 0.891
the largest cell's strongest wavevector at the 21 temperatures below the peak: 0 0 0 at 14; 0 0.125 0.125 at 7
its highest m there: 0.891

The lowest order after its own relaxation in r²SCAN+U+D4, polymorph S81
state         atoms  volume (Å³ an atom)  space group  E (eV)         gap (eV)  moments (μB)
lowest order  30     26.497               P1           -101418.15211  3.045     Dy +4.99,+4.99



Our DFT code, the run with spin–orbit coupling, polymorph S81. Fully relativistic potentials give this energy a zero of its own.
  R²SCAN+U gives a shell that isn't half full too little orbital moment, in an f shell by several times, so its orbital and total
  moments here are unreliable
Magnetization: |M| = 9.9069 μB,  M = (+9.9069, +0.0022, -0.0034) μB
E sigma→0 (E₀):  -101225.954561 eV
--- Hubbard shell moments (per corrected site; Tr N in electrons; μ in μ_B) ---
  shell 0 (Dy): Tr N=9.0131  μ_S=(+4.8769, -0.0000, +0.0000)  μ_L=(+0.7923, -0.0005, +0.0004)  μ=(+5.6692, -0.0005, +0.0004)
  shell 1 (Dy): Tr N=9.0098  μ_S=(+4.8797, +0.0022, -0.0034)  μ_L=(+0.7629, +0.0390, -0.0606)  μ=(+5.6426, +0.0413, -0.0641)

Our DFT code, high-frequency dielectric tensor by linear response in HSE06, polymorph S81, and the hybrid's share of exact exchange
  4.164   -0.002   -0.002
 -0.002    3.301   -0.419
 -0.002   -0.419    3.568
3 / trace = 3 / 11.033 = 0.272
Our DFT code warned that the k-mesh looks too coarse for this response.

On the structure relaxed in r2SCAN+EpsX+D4, polymorph S81 (30 atoms, P1, 26.311 Å³ an atom). The gaps are between the points of a coarse k-mesh, and so are upper limits
method and order              E (eV)         gap (eV)  net moment (μB)  moments (μB)
r2SCAN+EpsX+D4, lowest order  -101394.01558  5.53      10.0             Dy +5.00,+5.00
HSE06+D4, lowest order        -101262.642    4.376     10.0             Dy +4.99,+4.98

The lowest order's own cell after that relaxation, and its moments over 0.3 μB, polymorph S81
a =   3.8771  -0.0092  -0.0067  (Å; length 3.877)
b =  -0.0228  14.6722   0.0896  (Å; length 14.672)
c =   0.0061   5.2181  13.9076  (Å; length 14.854)
element  fractional position   moment (μB)
Dy       0.6249 0.6728 0.5009  +5.00
Dy       0.1279 0.4177 0.7426  +5.00

Starting structure, polymorph S82, as r²SCAN+rVV10 relaxed it
atoms  volume (Å³ an atom)
60     26.207

Our DFT code, linear response in r²SCAN+U, polymorph S82, in a first state, with U in = Dy 4.0 eV, cell repeated 1×1×1
Crystal: 60 atoms, lattice volume = 1572.447 Å³
The response gave no U.

Mean energy of the shell's filled levels (eV), polymorph S82, and the U at which r²SCAN+U meets HSE06: U in + (HSE06 − at U in) / (at U in + 1 − at U in)
element  measured from                       HSE06   at U in  at U in + 1  U (eV)
Dy       the mean of the filled Cl p levels  -3.268  -3.439   -4.019       3.7

Our DFT code, linear response in r²SCAN+U, polymorph S82, in the lowest state of the search below, with U in = Dy 3.7 eV, cell repeated 1×1×1
Crystal: 60 atoms, lattice volume = 1572.447 Å³
Dy (atom 48 and its equivalents): n₀ = 9.0171, χ₀ = -0.0254 eV⁻¹, χ = -0.0249 eV⁻¹, U = 0.843 eV
Dy (atom 49 and its equivalents): n₀ = 9.0184, χ₀ = -0.0256 eV⁻¹, χ = -0.0251 eV⁻¹, U = 0.844 eV
Dy (atom 50 and its equivalents): n₀ = 9.0172, χ₀ = -0.0254 eV⁻¹, χ = -0.0249 eV⁻¹, U = 0.842 eV
Dy (atom 51 and its equivalents): n₀ = 9.0175, χ₀ = -0.0255 eV⁻¹, χ = -0.0249 eV⁻¹, U = 0.849 eV

Mean energy of the shell's filled levels (eV), polymorph S82, and the U at which r²SCAN+U meets HSE06: U in + (HSE06 − at U in) / (at U in + 1 − at U in)
element  measured from                       HSE06   at U in  at U in + 1  U (eV)
Dy       the mean of the filled Cl p levels  -3.256  -3.293   -3.874       3.64

U by element, polymorph S82. The U used comes from the state before the last search, as the mean over that element's sites, and the last column is how far it moves when recalculated in that search's lowest state
element  U used (eV)  from              change (eV)
Dy       3.7          matched to HSE06  -0.06

Occupation-matrix control in r²SCAN+U, polymorph S82, Dy with 9 electrons: 36 of 37 starts converged (its two orbital bases give 37 distinct high-spin fillings), and the lowest 10 are listed.
  
start                                                                 above lowest (eV an ion)  gap (eV)  moments (μB)
↑ z3 xz2 yz2 z(x2-y2) xyz x(x2-3y2) y(3x2-y2), ↓ z3 yz2               0.0000                    2.83      Dy |m| 4.99 to 4.99
↑ x3 y3 z3 x(y2-z2) y(z2-x2) z(x2-y2) xyz, ↓ x(y2-z2) y(z2-x2)        0.0176                    2.73      Dy |m| 4.99 to 5.00
↑ z3 xz2 yz2 z(x2-y2) xyz x(x2-3y2) y(3x2-y2), ↓ x(x2-3y2) y(3x2-y2)  0.0200                    2.67      Dy |m| 4.99 to 5.00
↑ z3 xz2 yz2 z(x2-y2) xyz x(x2-3y2) y(3x2-y2), ↓ z3 y(3x2-y2)         0.0384                    2.77      Dy |m| 4.99 to 5.00
↑ z3 xz2 yz2 z(x2-y2) xyz x(x2-3y2) y(3x2-y2), ↓ xz2 z(x2-y2)         0.0403                    2.69      Dy |m| 4.99 to 5.00
↑ z3 xz2 yz2 z(x2-y2) xyz x(x2-3y2) y(3x2-y2), ↓ z(x2-y2) x(x2-3y2)   0.0430                    2.77      Dy |m| 4.99 to 5.00
↑ z3 xz2 yz2 z(x2-y2) xyz x(x2-3y2) y(3x2-y2), ↓ z(x2-y2) y(3x2-y2)   0.0432                    2.75      Dy |m| 4.99 to 5.00
↑ x3 y3 z3 x(y2-z2) y(z2-x2) z(x2-y2) xyz, ↓ y3 x(y2-z2)              0.0497                    2.74      Dy |m| 5.00 to 5.00
↑ x3 y3 z3 x(y2-z2) y(z2-x2) z(x2-y2) xyz, ↓ x3 y(z2-x2)              0.0498                    2.74      Dy |m| 5.00 to 5.00
↑ z3 xz2 yz2 z(x2-y2) xyz x(x2-3y2) y(3x2-y2), ↓ xz2 y(3x2-y2)        0.0499                    2.73      Dy |m| 5.00 to 5.00

The routes to the ground state at that U, polymorph S82. Each is named for its start, which the run is free to leave. The fillings tried have the nominal charge's count of electrons, or one within an electron of it. Where none of them beat the state that the search began with, an element's lowest filling is that state's
route                          E (eV)         gap (eV)  moments (μB)
lowest of all                  -202830.53613  2.831     Dy +4.99,+4.99,+4.99,+4.99
each element's lowest filling  -202830.47993  2.827     Dy +4.99,+4.99,+4.99,+4.99
Our code's search              -202830.53613  2.831     Dy +4.99,+4.99,+4.99,+4.99
U-ramping                      not converged            none

Unlike fillings after relaxation of the cell and atoms in r²SCAN+U+D4, polymorph S82. The spin orders are calculated on filling 2
state      atoms  volume (Å³ an atom)  space group  E (eV)         gap (eV)  moments (μB)
filling 1  60     26.748               P1           -202836.24507  2.803     Dy +4.99,+4.99,+4.99,+4.99
filling 2  60     26.748               P1           -202836.24508  2.803     Dy +4.99,+4.99,+4.99,+4.99

The primitive cell to which the supercells and wavevectors below refer, and its spins, polymorph S82
a =   3.8310   0.0021   0.0054  (Å; length 3.831)
b =  -0.0277  20.8280   0.1851  (Å; length 20.829)
c =  -0.0671  -6.8614  20.0521  (Å; length 21.194)
element  fractional position   moment (μB)
Dy       0.8965 0.5881 0.2521  +4.99
Dy       0.3957 0.4613 0.3750  +4.99
Dy       0.8975 0.3460 0.5073  +4.99
Dy       0.9018 0.0891 0.7490  +4.99

Collinear spin orders in r²SCAN+U, polymorph S82, with the occupation matrices held (which in tests changed such energies by up to about a third): the lowest 14 of 32, each against parallel spins in its own supercell (rows of the matrix on the primitive cell)
supercell    spins     above parallel (meV a primitive cell)  gap (eV)
100/011/002  uuuddddu  -0.016                                 2.80
100/020/001  uuuddddu  -0.016                                 2.80
100/010/002  uuuddddu  -0.016                                 2.80
100/010/001  uuud      -0.015                                 2.81
100/010/001  uudu      0.176                                  2.81
100/020/001  uududdud  0.176                                  2.80
100/020/001  uududuud  0.182                                  2.80
100/011/002  udduduud  0.189                                  2.80
100/020/001  udduduud  0.190                                  2.80
100/010/001  uddu      0.191                                  2.81
100/010/001  uudd      0.194                                  2.81
100/020/001  ududduuu  0.311                                  2.80
110/020/001  uududuud  0.382                                  2.81
101/011/002  uududuud  0.384                                  2.81
